# Fermi surface and conduction: Sc2Ti3Si3H30, polymorph S172

The nominal charges in Sc2Ti3Si3H30 are Sc +3, Ti +4, Si +4 and H -1.

The Fermi surface of state S172, which stands for 100% of the polymorph at 300 K (VASP, r²SCAN without spin polarisation or U; no spin–orbit coupling; BoltzTraP2; directions are Cartesian; ± is the change on a mesh twice as coarse)
| Quantity at 300 K | Value |
| --- | --- |
| Bands that are partly filled | 3 |
| The widest one's width (eV) | 1.81 |
| States per eV and atom | 0.088 ± 0.015 |
| Mean σ/τ (10¹⁹ S/(m s)) | 3.7 ± 0.4 |
| Unscreened plasma energy along (0.00, 0.00, 1.00) (eV) | under 0.01 |
| Unscreened plasma energy along (0.00, 1.00, 0.00) (eV) | 0.93 ± 0.19 |
| Unscreened plasma energy along (1.00, 0.00, 0.00) (eV) | 2.15 ± 0.05 |
| Root mean square speed (10⁶ m/s) | 0.31 |
| Resistivity times free path, for grains side by side (10⁻¹⁶ Ω m²) | 91.1 ± 0.5 |
| Seebeck coefficient with one time between collisions (μV/K) | +7 ± 5 |

Conditions
The crystal conducts over twenty times worse along (0.00, 0.00, 1.00) than across it, so band transport hardly applies that way.

Wall time and hardware
VASP, r²SCAN, the density and the bands on the dense mesh, with their sums; 38 atoms; 4224 s on 16 CPUs (AMD EPYC)
